# A search for the whole electrode reaction for S2: SbWS4F

Its self-consistent runs, the preliminary ones and those for corrections included. Energies and band edges depend on the cutoff and k-points, and different programs and functionals share no zero
| Program | Functional | Cutoff (eV) | Cell | Å³/atom | k-points | Energy (eV) | Pressure (GPa) | Largest force (eV/Å) |
| --- | --- | --- | --- | --- | --- | --- | --- | --- |
| VASP | r2scan+rvv10 (spin) | 500 | Sb2F6 | 16.070 | 14 | −87.51771 |  | 0.1620 |
| VASP | r2scan+rvv10 | 600 | Sb2F6 | 15.511 | 12 | −87.50099 | 0.106 | 0.0139 |
| VASP | r2scan+rvv10 | 600 | Sb2F6 | 15.511 | 40 | −87.50166 | 0.017 | 0.0180 |
| VASP | r2scan+rvv10 (spin) | 500 | Sb8S12 | 25.811 | 8 | −302.90917 |  | 0.1099 |
| VASP | r2scan+rvv10 | 600 | Sb8S12 | 24.864 | 4 | −302.88709 | 0.018 | 0.0070 |
| VASP | r2scan+rvv10 | 600 | Sb8S12 | 24.864 | 15 | −302.95015 | 0.030 | 0.0532 |
| VASP | r2scan+rvv10 (spin) | 500 | W2S4 | 19.171 | 14 | −143.04155 |  | 0.0315 |
| VASP | r2scan+rvv10 | 600 | W2S4 | 18.110 | 10 | −143.10322 | 0.025 | 0.0097 |
| VASP | r2scan+rvv10 | 600 | W2S4 | 18.110 | 28 | −143.10229 | 0.127 | 0.0099 |
| VASP | r2scan+rvv10 (spin) | 500 | Li1F1 | 8.176 | 20 | −13.27824 |  | 0.0000 |
| VASP | r2scan+rvv10 | 600 | Li1F1 | 7.865 | 16 | −13.28396 | 0.098 | 0.0000 |
| VASP | r2scan+rvv10 | 600 | Li1F1 | 7.865 | 56 | −13.28395 | −0.220 | 0.0000 |
| VASP | r2scan+rvv10 (spin) | 500 | Li2S1 | 15.193 | 10 | −20.48585 |  | 0.0000 |
| VASP | r2scan+rvv10 | 600 | Li2S1 | 15.218 | 8 | −20.48852 | 0.004 | 0.0000 |
| VASP | r2scan+rvv10 | 600 | Li2S1 | 15.218 | 22 | −20.49586 | −0.152 | 0.0000 |
| VASP | r2scan+rvv10 (spin) | 500 | Sb2 | 31.267 | 16 | −50.72535 |  | 0.1030 |
| VASP | r2scan+rvv10 | 600 | Sb2 | 31.322 | 16 | −50.73138 | −0.030 | 0.0130 |
| VASP | r2scan+rvv10 | 600 | Sb2 | 31.322 | 44 | −50.67045 | −0.476 | 0.1061 |
| VASP | r2scan+rvv10 | 600 | Sb2 | 30.871 | 44 | −50.67575 | 0.028 | 0.0036 |
| VASP | r2scan+rvv10 (spin) | 500 | W1 | 15.936 | 20 | −53.06395 |  | 0.0000 |
| VASP | r2scan+rvv10 | 600 | W1 | 15.806 | 56 | −53.12511 | 0.123 | 0.0000 |
| VASP | r2scan+rvv10 (spin) | 500 | W1 | 15.806 | 104 | −53.12903 |  | 0.0000 |
| VASP | r2scan+rvv10 | 500 | W1 | 15.806 | 104 | −53.12903 |  | 0.0000 |
| VASP | r2scan+rvv10 | 600 | W1 | 15.806 | 220 | −53.14723 | −0.323 | 0.0000 |
